# A pull to the peak of the stress for S1: Na3Li3In3Ga3Cu4C4

Its self-consistent runs, the preliminary ones and those for corrections included. Energies and band edges depend on the program, functional, cutoff and k-points. This build of our DFT code has its own zero of energy, so its totals and levels can't be compared with an earlier build's, and its gaps can differ too
| Program | Functional | Cutoff (eV) | Cell | Å³/atom | k-points | Energy (eV) | Pressure (GPa) | Largest force (eV/Å) |
| --- | --- | --- | --- | --- | --- | --- | --- | --- |
| Our DFT code | r2scan+rvv10 | 500 | Na9Li9Cu12In9Ga9C12 | 16.720 | 22 | −2042.11052 | −0.006 | 0.0054 |
| Our DFT code | r2scan+rvv10 | 500 | Na9Li9Cu12In9Ga9C12 | 16.720 | 58 | −2042.14814 | −0.014 | 0.0293 |
| Our DFT code | r2scan+rvv10 | 500 | Na9Li9Cu12In9Ga9C12 | 16.793 | 42 | −2042.12467 | −0.248 | 0.0008 |
| Our DFT code | r2scan+rvv10 | 500 | Na9Li9Cu12In9Ga9C12 | 16.961 | 42 | −2042.08193 | −0.735 | 0.0018 |
| Our DFT code | r2scan+rvv10 | 500 | Na9Li9Cu12In9Ga9C12 | 16.961 | 42 | −2042.10223 | −0.644 | 0.0005 |
| Our DFT code | r2scan+rvv10 | 500 | Na9Li9Cu12In9Ga9C12 | 16.792 | 42 | −2042.11026 | −0.257 | 0.0008 |
| Our DFT code | r2scan+rvv10 | 500 | Na9Li9Cu12In9Ga9C12 | 16.792 | 42 | −2042.11008 | −0.240 | 0.0009 |
| Our DFT code | r2scan+rvv10 | 500 | Na9Li9Cu12In9Ga9C12 | 16.792 | 42 | −2042.12152 | −0.255 | 0.0006 |
| Our DFT code | r2scan+rvv10 | 500 | Na9Li9Cu12In9Ga9C12 | 16.738 | 42 | −2042.13212 | −0.076 | 0.0016 |
| Our DFT code | r2scan+rvv10 | 500 | Na9Li9Cu12In9Ga9C12 | 16.743 | 42 | −2042.13208 | −0.092 | 0.0006 |
| Our DFT code | r2scan+rvv10 | 500 | Na9Li9Cu12In9Ga9C12 | 16.795 | 42 | −2041.85813 | −0.275 | 0.0011 |
| Our DFT code | r2scan+rvv10 | 500 | Na9Li9Cu12In9Ga9C12 | 16.983 | 42 | −2041.91033 | −0.853 | 0.0009 |
| Our DFT code | r2scan+rvv10 | 500 | Na9Li9Cu12In9Ga9C12 | 16.941 | 42 | −2041.91309 | −0.740 | 0.0004 |
| Our DFT code | r2scan+rvv10 | 500 | Na9Li9Cu12In9Ga9C12 | 17.184 | 42 | −2041.09269 | −1.286 | 0.0011 |
| Our DFT code | r2scan+rvv10 | 500 | Na9Li9Cu12In9Ga9C12 | 17.245 | 42 | −2041.09590 | −1.446 | 0.0008 |
| Our DFT code | r2scan+rvv10 | 500 | Na9Li9Cu12In9Ga9C12 | 17.527 | 42 | −2040.20626 | −1.594 | 0.0052 |
| Our DFT code | r2scan+rvv10 | 500 | Na9Li9Cu12In9Ga9C12 | 17.457 | 42 | −2040.25362 | −1.471 | 0.0056 |
| Our DFT code | r2scan+rvv10 | 500 | Na9Li9Cu12In9Ga9C12 | 17.207 | 42 | −2040.32191 | −1.091 | 0.0043 |
| Our DFT code | r2scan+rvv10 | 500 | Na9Li9Cu12In9Ga9C12 | 17.159 | 42 | −2040.36132 | −1.034 | 0.0035 |
| Our DFT code | r2scan+rvv10 | 500 | Na9Li9Cu12In9Ga9C12 | 17.140 | 42 | −2040.37998 | −1.066 | 0.0072 |
| Our DFT code | r2scan+rvv10 | 500 | Na9Li9Cu12In9Ga9C12 | 17.124 | 42 | −2040.38235 | −1.050 | 0.0026 |
| Our DFT code | r2scan+rvv10 | 500 | Na9Li9Cu12In9Ga9C12 | 17.142 | 42 | −2040.38283 | −1.088 | 0.0020 |
| Our DFT code | r2scan+rvv10 | 500 | Na9Li9Cu12In9Ga9C12 | 17.127 | 42 | −2040.38316 | −1.057 | 0.0023 |
| Our DFT code | r2scan+rvv10 | 500 | Na9Li9Cu12In9Ga9C12 | 17.096 | 42 | −2041.56720 | −1.155 | 0.0005 |
| Our DFT code | r2scan+rvv10 | 500 | Na9Li9Cu12In9Ga9C12 | 17.389 | 42 | −2040.54471 | −1.571 | 0.0032 |
| Our DFT code | r2scan+rvv10 | 500 | Na9Li9Cu12In9Ga9C12 | 17.400 | 42 | −2040.54515 | −1.598 | 0.0039 |
| Our DFT code | r2scan+rvv10 | 500 | Na9Li9Cu12In9Ga9C12 | 17.323 | 42 | −2040.82673 | −1.548 | 0.0062 |
| Our DFT code | r2scan+rvv10 | 500 | Na9Li9Cu12In9Ga9C12 | 17.476 | 42 | −2040.43018 | −1.519 | 0.0015 |
| Our DFT code | r2scan+rvv10 | 500 | Na9Li9Cu12In9Ga9C12 | 17.401 | 42 | −2040.46958 | −1.333 | 0.0053 |
| Our DFT code | r2scan+rvv10 | 500 | Na9Li9Cu12In9Ga9C12 | 17.343 | 42 | −2040.48197 | −1.216 | 0.0048 |
| Our DFT code | r2scan+rvv10 | 500 | Na9Li9Cu12In9Ga9C12 | 17.137 | 42 | −2040.47545 | −0.795 | 0.0080 |
| Our DFT code | r2scan+rvv10 | 500 | Na9Li9Cu12In9Ga9C12 | 17.305 | 42 | −2040.49783 | −1.220 | 0.0080 |
| Our DFT code | r2scan+rvv10 | 500 | Na9Li9Cu12In9Ga9C12 | 17.277 | 42 | −2040.49990 | −1.164 | 0.0022 |
